# Excerpts of the DFT runs: CsPoF3

Calculated with VASP (r²SCAN+rVV10).

The nominal charges in CsPoF3 are Cs +1, Po +2 and F -1.

VASP, the last line of OSZICAR for every state that had DFT:
polymorph S39, state S39, 40 atoms: 1 F= -.84480506E+03 E0= -.84480506E+03  d E =-.292459E-46
    E0 / atoms = -844.80506 / 40 = -21.12013 eV
polymorph S58, state S58, 20 atoms: 1 F= -.42208929E+03 E0= -.42208929E+03  d E =-.955711E-54
    E0 / atoms = -422.08929 / 20 = -21.10446 eV
polymorph S2, state S2, 40 atoms: 1 F= -.84412224E+03 E0= -.84412224E+03  d E =-.121606E-57
    E0 / atoms = -844.12224 / 40 = -21.10306 eV
polymorph S7, state S7, 20 atoms: 1 F= -.42205504E+03 E0= -.42205504E+03  d E =-.455581E-43
    E0 / atoms = -422.05504 / 20 = -21.10275 eV
polymorph S3, state S3, 40 atoms: 1 F= -.84403969E+03 E0= -.84403969E+03  d E =-.866589E-53
    E0 / atoms = -844.03969 / 40 = -21.10099 eV
polymorph S6, state S6, 40 atoms: 1 F= -.84399507E+03 E0= -.84399507E+03  d E =-.109368E-13
    E0 / atoms = -843.99507 / 40 = -21.09988 eV
polymorph S33, state S33, 20 atoms: 1 F= -.42198554E+03 E0= -.42198554E+03  d E =-.831176E-58
    E0 / atoms = -421.98554 / 20 = -21.09928 eV
polymorph S5, state S5, 40 atoms: 1 F= -.84391921E+03 E0= -.84391921E+03  d E =-.685357E-26
    E0 / atoms = -843.91921 / 40 = -21.09798 eV
polymorph S8, state S8, 40 atoms: 1 F= -.84390747E+03 E0= -.84390747E+03  d E =-.339328E-89
    E0 / atoms = -843.90747 / 40 = -21.09769 eV
polymorph S4, state S4, 40 atoms: 1 F= -.84384796E+03 E0= -.84384796E+03  d E =-.108427E-16
    E0 / atoms = -843.84796 / 40 = -21.09620 eV
polymorph S1, state S1, 40 atoms: 1 F= -.84378400E+03 E0= -.84378400E+03  d E =-.155687E-41
    E0 / atoms = -843.78400 / 40 = -21.09460 eV
The same for the competing phases that are in no reaction up to 1200 K:
CsF (a lone molecule), 2 atoms: 1 F= -.32846146E+02 E0= -.32846146E+02  d E =-.389900E-24
    E0 / atoms = -32.84615 / 2 = -16.42307 eV
F4Po (a lone molecule), 5 atoms: 1 F= -.79663913E+02 E0= -.79663913E+02  d E =-.922132-147
    E0 / atoms = -79.66391 / 5 = -15.93278 eV

VASP's OSZICAR for state S39:
       N       E                     dE             d eps       ncg     rms          rms(c)
DAV:   1    -0.844914566446E+03   -0.84491E+03   -0.71929E+00  7184   0.167E+01    0.377E+00
DAV:   2    -0.844810363057E+03    0.10420E+00   -0.74816E-01  8400   0.615E+00    0.316E+00
DAV:   3    -0.844807348249E+03    0.30148E-02   -0.94865E-02  8880   0.158E+00    0.248E+00
DAV:   4    -0.844810812374E+03   -0.34641E-02   -0.32394E-02  8144   0.131E+00    0.927E-01
DAV:   5    -0.844805079000E+03    0.57334E-02   -0.13064E-02  8512   0.883E-01    0.259E-01
DAV:   6    -0.844805002054E+03    0.76946E-04   -0.54343E-03  8648   0.347E-01    0.646E-02
DAV:   7    -0.844805042119E+03   -0.40065E-04   -0.27871E-04  7960   0.999E-02    0.323E-02
DAV:   8    -0.844805054221E+03   -0.12102E-04   -0.13024E-05  3776   0.360E-02    0.107E-02
DAV:   9    -0.844805059176E+03   -0.49548E-05   -0.89109E-06  3720   0.249E-02
   1 F= -.84480506E+03 E0= -.84480506E+03  d E =-.292459E-46

VASP's OUTCAR for state S39, positions and forces, with the atoms in the order F F F F F F F F F F F F F F F F F F F F F F F F Cs Cs Cs Cs Cs Cs Cs Cs Po Po Po Po Po Po Po Po:
 POSITION                                       TOTAL-FORCE (eV/Angst)
 -----------------------------------------------------------------------------------
      0.27747      2.48596     10.04150        -0.022741      0.002078     -0.018705
      0.87825      6.74679      4.48197        -0.002355     -0.000739      0.002461
      1.86393      0.40966     12.53602         0.007643     -0.006509     -0.006448
      1.67058      0.36951      4.63591        -0.006725     -0.012963     -0.023904
     -0.75892      1.98922      4.93267         0.003263      0.005590     -0.004310
      4.50761     -1.13556      9.64875         0.004975     -0.005546     -0.003455
      0.42009      2.68986     12.75872        -0.004993      0.003569     -0.000863
      1.51457      4.60897     11.17889        -0.003670      0.009075     -0.001034
      0.71190      6.50173      1.82408        -0.006394      0.002255      0.006842
      1.89442      0.43458      2.02524         0.004167     -0.002550      0.003466
     -3.10884     -1.37267     12.74663        -0.000904     -0.001265     -0.002315
     -0.99727      2.13976      1.78563        -0.001469      0.001571     -0.001072
      2.06625      0.49934      9.92014         0.014436     -0.012685      0.019342
      2.10095      3.01154      4.49772         0.012399      0.010069      0.009009
      1.69600     -2.08082     10.06411        -0.000866     -0.001701     -0.006228
     -0.13089      4.11721      3.39874        -0.001556      0.005771      0.004232
     -1.99517      5.96572      4.87834        -0.003062     -0.007406      0.008897
      3.22082      3.20438      9.64320         0.007317      0.001404     -0.009765
      2.01568     -2.21206     12.72404         0.006781      0.006756     -0.008095
     -3.68098      0.93128     11.45927         0.000246      0.001624     -0.002062
     -2.05527      5.80273      1.75743         0.018909      0.016972      0.030104
      1.79155      3.12987      1.77467        -0.003366     -0.001864      0.003974
     -4.53753      3.28712     12.83255         0.009756      0.009302      0.014496
     -0.35871     -0.29708      3.09602        -0.002974      0.003210      0.005505
      2.48528     -1.54494      7.27161         0.001358     -0.001526      0.003574
     -3.59595      1.05359     14.63802        -0.001336      0.003599      0.000758
      4.51896      1.21589      3.43587        -0.003204     -0.002949     -0.002265
     -0.79117     -0.32003     11.14476         0.006928     -0.000136      0.004004
      1.27985      2.36333      7.27433         0.015944      0.004138      0.004600
      1.41486      4.88825     14.60278         0.000884     -0.000188      0.000051
      3.15113      5.44086      3.21814        -0.005445     -0.000755     -0.001176
     -1.96179      3.87435     11.31658         0.008171      0.004206      0.003570
      0.59564      2.17820      3.23537        -0.012249     -0.014852      0.007870
      3.08199     -0.96730     11.32006        -0.034545      0.007695     -0.003069
     -1.19882     -0.52818      6.41889        -0.006287     -0.004413      0.001331
      4.96827      1.39331      8.13067        -0.011546      0.007973     -0.008808
     -0.89260      6.90893      3.22416         0.008150     -0.002273     -0.029599
      1.98237      2.59127     11.32002         0.007994     -0.020135     -0.000661
     -2.40248      3.69339      6.43626        -0.008489      0.010692      0.007966
      3.61343      5.50441      8.12100         0.004855     -0.017090     -0.008217
 -----------------------------------------------------------------------------------
    total drift:                               -0.004615      0.001737     -0.006568
